# Inelastic neutron scattering: NiH2BrN, polymorph S4

The nominal charges in NiH2BrN are Ni +2, H +1, Br -1 and N -3.

Inelastic neutron scattering of polymorph S4: peaks of a powder's coherent one-phonon spectrum at 20 K, from the learned potential's phonons, averaged over Q from 2 to 10 1/Å
A peak is a bin, 1.30 meV wide, that stands over three combined standard errors above the dip between it and any higher one. The search starts after the first bin that lies wholly above 0.1 THz, and at most the ten highest are listed.
| Energy (meV) | THz | S (fm² per meV and atom) | Standard error of S over ten batches of directions |
| --- | --- | --- | --- |
| 7.1 | 1.72 | 0.2480 | ±0.0109 |
| 16.2 | 3.92 | 0.1778 | ±0.0035 |
| 18.8 | 4.54 | 0.1862 | ±0.0035 |
| 29.1 | 7.05 | 0.1176 | ±0.0041 |
| 38.2 | 9.24 | 0.0631 | ±0.0018 |
| 60.2 | 14.56 | 0.0801 | ±0.0020 |
| 64.1 | 15.50 | 0.0916 | ±0.0035 |
| 68.0 | 16.44 | 0.0967 | ±0.0017 |
| 70.6 | 17.07 | 0.0819 | ±0.0032 |
| 74.5 | 18.01 | 0.0819 | ±0.0030 |

Limits and warnings
The bars cover the sampling alone. Incoherent scattering, absorption, scattering by several phonons and the modes' widths are left out, as is which Q and E an instrument can reach.
In S4 44% of the rms force at 100 K isn't harmonic, so its values at that temperature and above are rough.
No separate long-range electric term is added to the phonons, so the splitting of longitudinal from transverse optical modes is missing at Γ and rough near it.
The potential has no spins, and magnetic scattering is left out.
Ordinary hydrogen scatters mostly incoherently, so a measured spectrum would follow its own motion instead.

Wall time and hardware
The phonons, the pair distributions and the neutron spectra together, in the learned potential, for S4 (20 atoms in the cell): 10 s on one H100 and 20 CPU cores, both shared with up to five other calculations.
